# More states and competing phases in DFT: Au5I4Cl

DFT here is VASP in r²SCAN+rVV10.

S1, as DFT relaxed it:
P-1; a 6.190, b 14.866, c 15.086, α 112.8, β 101.7, γ 90.0
Au 2i 0.299 0.499 0.600
Au 2i 0.802 0.499 0.601
Au 1f 0.500 0.000 0.500
Au 2i 0.397 0.001 0.296
Au 2i 0.113 0.502 0.200
Au 2i 0.589 0.502 0.200
Au 2i 0.297 0.995 0.094
Au 2i 0.201 0.996 0.902
Au 2i 0.103 0.003 0.706
Au 1b 0.000 0.000 0.500
Au 1e 0.500 0.500 0.000
Au 1c 0.000 0.500 0.000
I 2i 0.484 0.655 0.469
I 2i 0.583 0.156 0.665
I 2i 0.272 0.654 0.044
I 2i 0.376 0.156 0.250
I 2i 0.088 0.654 0.677
I 2i 0.187 0.158 0.874
I 2i 0.021 0.845 0.543
I 2i 0.120 0.350 0.743
Cl 2i 0.220 0.854 0.941
Cl 2i 0.324 0.363 0.147
Au has 2 I/Cl at 2.39–2.63 Å.

The relaxation of S1 on the coarser k-mesh, printed by the script:
step    energy/eV  volume/Å³  force/(eV/Å)  pressure/GPa  cycles
   1  -1404.06681   1202.873        0.3699         1.526       9
   2  -1404.12253   1227.086        0.3686         1.169      15
   3  -1404.24552   1235.364        0.1514          0.52      10
   4  -1404.27031   1248.855        0.0097        -0.036      10

VASP's OSZICAR for S1, on the final 4×2×2 k-mesh:
       N       E                     dE             d eps       ncg     rms          rms(c)
DAV:   1    -0.140461716361E+04   -0.14046E+04   -0.11513E+01 10464   0.189E+01    0.172E+01
DAV:   2    -0.140458861446E+04    0.28549E-01   -0.68753E-01 14024   0.505E+00    0.112E+01
DAV:   3    -0.140457341016E+04    0.15204E-01   -0.19435E-01 12840   0.196E+00    0.750E-01
DAV:   4    -0.140457232366E+04    0.10865E-02   -0.43349E-02 13056   0.127E+00    0.460E-01
DAV:   5    -0.140457203194E+04    0.29172E-03   -0.40550E-03 13320   0.336E-01    0.397E-01
DAV:   6    -0.140457202667E+04    0.52768E-05   -0.79156E-04 12520   0.182E-01    0.188E-01
DAV:   7    -0.140457196308E+04    0.63587E-04   -0.49554E-04 12360   0.121E-01    0.830E-02
DAV:   8    -0.140457197792E+04   -0.14840E-04   -0.11411E-04  9144   0.509E-02    0.480E-02
DAV:   9    -0.140457198291E+04   -0.49889E-05   -0.12422E-05  4560   0.195E-02
   1 F= -.14045720E+04 E0= -.14045720E+04  d E =-.581220E-30

S2, as DFT relaxed it:
C2/m; a 27.677, b 6.311, c 18.016, α 90.0, β 126.9, γ 90.0
Au 8j 0.350 0.765 0.701
Au 4i 0.802 0.500 0.097
Au 4i 0.900 0.500 0.298
Au 8j 0.049 0.266 0.100
Au 2d 0.000 0.500 0.500
Au 4f 0.250 0.250 0.500
Au 4i 0.797 0.000 0.100
Au 4i 0.899 0.000 0.299
Au 2c 0.000 0.000 0.500
I 4i 0.607 0.500 0.072
I 4i 0.115 0.000 0.570
I 4i 0.785 0.500 0.225
I 4i 0.806 0.500 0.459
I 4i 0.317 0.000 0.966
I 4i 0.985 0.500 0.631
I 4i 0.911 0.000 0.677
I 4i 0.912 0.000 0.166
Cl 4i 0.293 0.000 0.726
Cl 4i 0.993 0.500 0.127
Au has 2 I/Cl at 2.39–2.63 Å.

The relaxation of S2 on the coarser k-mesh, printed by the script:
step    energy/eV  volume/Å³  force/(eV/Å)  pressure/GPa  cycles
   1  -1403.95756   1202.796         0.328         1.556       9
   2  -1404.03906   1226.989        0.3232         1.182      14
   3  -1404.14769   1236.897        0.1709         0.679      11
   4  -1404.19564   1254.876         0.026         0.064      11
   5  -1404.19589   1258.476        0.0116        -0.027      11

VASP's OSZICAR for S2, on the final 4×2×2 k-mesh:
       N       E                     dE             d eps       ncg     rms          rms(c)
DAV:   1    -0.140460525125E+04   -0.14046E+04   -0.11473E+01  8888   0.183E+01    0.168E+01
DAV:   2    -0.140457469636E+04    0.30555E-01   -0.57582E-01 11664   0.391E+00    0.110E+01
DAV:   3    -0.140456413215E+04    0.10564E-01   -0.22020E-01 10288   0.171E+00    0.110E+00
DAV:   4    -0.140455861583E+04    0.55163E-02   -0.39897E-02 10904   0.116E+00    0.419E-01
DAV:   5    -0.140455858754E+04    0.28298E-04   -0.46408E-03 10096   0.276E-01    0.320E-01
DAV:   6    -0.140455864237E+04   -0.54832E-04   -0.67189E-04 10536   0.191E-01    0.169E-01
DAV:   7    -0.140455862380E+04    0.18568E-04   -0.30504E-04  9048   0.639E-02    0.713E-02
DAV:   8    -0.140455862013E+04    0.36727E-05   -0.37315E-05  5008   0.451E-02
   1 F= -.14045586E+04 E0= -.14045586E+04  d E =-.285771E-18

S3, as DFT relaxed it:
C2/m; a 30.488, b 5.923, c 14.950, α 90.0, β 114.1, γ 90.0
Au 8j 0.449 0.251 0.997
Au 4i 0.397 0.500 0.497
Au 4i 0.302 0.500 0.495
Au 4e 0.250 0.250 0.000
Au 4i 0.196 0.500 0.495
Au 4i 0.102 0.500 0.496
Au 2d 0.000 0.500 0.500
Au 8j 0.350 0.750 0.998
Au 2c 0.000 0.000 0.500
I 4i 0.381 0.500 0.157
I 4i 0.477 0.500 0.651
I 4i 0.417 0.500 0.837
I 4i 0.182 0.500 0.161
I 4i 0.279 0.500 0.644
I 4i 0.219 0.500 0.841
I 4i 0.482 0.000 0.156
I 4i 0.083 0.500 0.651
Cl 4i 0.322 0.500 0.356
Cl 4i 0.121 0.500 0.356
Au has 2 I/Cl at 2.39–2.63 Å.

The relaxation of S3 on the coarser k-mesh, printed by the script:
step    energy/eV  volume/Å³  force/(eV/Å)  pressure/GPa  cycles
   1  -1404.06433   1202.964        0.3831         1.507       9
   2  -1404.09572   1227.162        0.3868         1.177      15
   3  -1404.20666   1230.604        0.2146         0.649      11
   4  -1404.25435   1234.206        0.0654         0.204      10
   5  -1404.25947   1240.251        0.0149        -0.082      10
   6  -1404.26035   1237.378        0.0041        -0.061      13
   7  -1404.25976   1232.127        0.0134         0.045      15
   8  -1404.26049    1235.52        0.0021         0.013      12
   9  -1404.59018    1235.52        0.0855        -0.243       9
  10  -1404.56125   1210.966         0.099         0.131      13
  11  -1404.61257    1231.89        0.0377        -0.055      13
  12  -1404.61414   1232.327         0.005         0.042      12

VASP's OSZICAR for S3, on the final 4×2×2 k-mesh:
       N       E                     dE             d eps       ncg     rms          rms(c)
DAV:   1    -0.140466695107E+04   -0.14047E+04   -0.11567E+01  8792   0.199E+01    0.179E+01
DAV:   2    -0.140463135977E+04    0.35591E-01   -0.60615E-01 11608   0.407E+00    0.112E+01
DAV:   3    -0.140461581521E+04    0.15545E-01   -0.17975E-01 10080   0.143E+00    0.675E-01
DAV:   4    -0.140461446939E+04    0.13458E-02   -0.30396E-02 10584   0.864E-01    0.424E-01
DAV:   5    -0.140461424557E+04    0.22382E-03   -0.20851E-03 10528   0.209E-01    0.348E-01
DAV:   6    -0.140461411900E+04    0.12657E-03   -0.58871E-04  9928   0.907E-02    0.167E-01
DAV:   7    -0.140461411842E+04    0.57567E-06   -0.33432E-04  8824   0.598E-02    0.480E-02
DAV:   8    -0.140461412948E+04   -0.11057E-04   -0.32419E-05  4448   0.314E-02
   1 F= -.14046141E+04 E0= -.14046141E+04  d E =-.728706E-34

S513, as DFT relaxed it:
Pc; a 4.243, b 34.461, c 5.858, α 90.0, β 133.6, γ 90.0
Au 2a 0.339 0.605 0.322
Au 2a 0.343 0.186 0.325
Au 2a 0.344 0.000 0.325
Au 2a 0.342 0.814 0.323
Au 2a 0.339 0.605 0.822
I 2a 0.339 0.541 0.072
I 2a 0.341 0.332 0.073
I 2a 0.344 0.123 0.075
I 2a 0.341 0.750 0.073
Cl 2a 0.344 0.947 0.075
Au has 2 I/Cl at 2.33–2.63 Å.

The relaxation of S513 on the coarser k-mesh, printed by the script:
step   energy/eV  volume/Å³  force/(eV/Å)  pressure/GPa  cycles
   1  -702.09646    605.149        0.3188         1.267      10
   2  -702.11146    617.327        0.3179         0.885      13
   3  -702.16376    618.457        0.0487         0.151      11
   4  -702.16518    619.826        0.0023         0.004      11

VASP's OSZICAR for S513, on the final 6×6×1 k-mesh:
       N       E                     dE             d eps       ncg     rms          rms(c)
DAV:   1    -0.702234348300E+03   -0.70223E+03   -0.59994E+00  8936   0.203E+01    0.128E+01
DAV:   2    -0.702208833362E+03    0.25515E-01   -0.36889E-01 11024   0.533E+00    0.835E+00
DAV:   3    -0.702198904640E+03    0.99287E-02   -0.11077E-01 10952   0.195E+00    0.686E-01
DAV:   4    -0.702198970486E+03   -0.65846E-04   -0.21761E-02  9984   0.113E+00    0.392E-01
DAV:   5    -0.702198896245E+03    0.74241E-04   -0.23449E-03 10904   0.265E-01    0.266E-01
DAV:   6    -0.702198831131E+03    0.65114E-04   -0.25553E-04  9904   0.999E-02    0.169E-01
DAV:   7    -0.702198805692E+03    0.25439E-04   -0.23863E-04  8744   0.680E-02    0.482E-02
DAV:   8    -0.702198810098E+03   -0.44057E-05   -0.76273E-05  8656   0.512E-02    0.549E-02
DAV:   9    -0.702198810082E+03    0.15869E-07   -0.34347E-06  3904   0.178E-02
   1 F= -.70219881E+03 E0= -.70219881E+03  d E =-.112984E-67

S528, as DFT relaxed it:
Cmme; a 5.858, b 6.141, c 34.317, α 90.0, β 90.0, γ 90.0
Au 8n 0.751 0.750 0.919
Au 8n 0.750 0.750 0.710
Au 4f 0.750 0.250 0.500
I 4g 0.000 0.750 0.856
I 4g 0.500 0.750 0.774
I 4g 0.000 0.750 0.646
I 4g 0.500 0.750 0.564
Cl 4g 0.000 0.750 0.027
Au has 2 I/Cl at 2.37–2.63 Å.

The relaxation of S528 on the coarser k-mesh, printed by the script:
step   energy/eV  volume/Å³  force/(eV/Å)  pressure/GPa  cycles
   1   -702.1049    602.987        0.3234         1.263      11
   2  -702.11981    615.122        0.3191         0.887      13
   3  -702.17272    615.678        0.0103         0.048      11
   4  -702.17315    617.309        0.0015        -0.012      11

VASP's OSZICAR for S528, on the final 6×6×1 k-mesh:
       N       E                     dE             d eps       ncg     rms          rms(c)
DAV:   1    -0.702263539822E+03   -0.70226E+03   -0.60902E+00  5888   0.208E+01    0.134E+01
DAV:   2    -0.702216247352E+03    0.47292E-01   -0.40542E-01  6904   0.540E+00    0.833E+00
DAV:   3    -0.702206447563E+03    0.97998E-02   -0.13614E-01  7168   0.218E+00    0.753E-01
DAV:   4    -0.702206707633E+03   -0.26007E-03   -0.35158E-02  6968   0.125E+00    0.492E-01
DAV:   5    -0.702206517510E+03    0.19012E-03   -0.28355E-03  7584   0.306E-01    0.270E-01
DAV:   6    -0.702206322714E+03    0.19480E-03   -0.52317E-04  5688   0.100E-01    0.185E-01
DAV:   7    -0.702206327839E+03   -0.51243E-05   -0.33038E-04  5936   0.564E-02    0.657E-02
DAV:   8    -0.702206334236E+03   -0.63969E-05   -0.28211E-05  4168   0.419E-02    0.296E-02
DAV:   9    -0.702206336901E+03   -0.26656E-05   -0.15661E-05  3168   0.229E-02
   1 F= -.70220634E+03 E0= -.70220634E+03  d E =-.426866E-93

S1073, as DFT relaxed it:
C2/m; a 28.372, b 3.963, c 10.363, α 90.0, β 92.8, γ 90.0
Au 4i 0.441 0.500 0.685
Au 4i 0.108 0.500 0.145
Au 4i 0.110 0.500 0.437
Au 4i 0.290 0.000 0.895
Au 4i 0.159 0.000 0.272
I 4i 0.373 0.500 0.385
I 4i 0.229 0.500 0.352
I 4i 0.494 0.000 0.295
I 4i 0.077 0.000 0.982
Cl 4i 0.305 0.000 0.115
Au has 2 I/Cl at 2.30–2.89 Å.

The relaxation of S1073 on the coarser k-mesh, printed by the script:
step   energy/eV  volume/Å³  force/(eV/Å)  pressure/GPa  cycles
   1  -701.37084     555.17        0.3232         2.018      10
   2  -701.41665    566.335        0.3237         1.498      14
   3   -701.5031    575.829        0.0643         0.355      13
   4   -701.5092    579.915        0.0355        -0.045      13
   5  -701.51101    580.807        0.0176        -0.049      12
   6  -701.51121    581.687        0.0129        -0.041      13
   7  -701.49191    585.321        0.2117         0.074      13
   8  -701.51115    581.934         0.014         0.018      14

VASP's OSZICAR for S1073, on the final 9×3×3 k-mesh:
       N       E                     dE             d eps       ncg     rms          rms(c)
DAV:   1    -0.701612539274E+03   -0.70161E+03   -0.66722E+00 16936   0.234E+01    0.136E+01
DAV:   2    -0.701512604188E+03    0.99935E-01   -0.22007E+00 18040   0.174E+01    0.100E+01
DAV:   3    -0.701479188469E+03    0.33416E-01   -0.43600E-01 18976   0.723E+00    0.679E+00
DAV:   4    -0.701482118486E+03   -0.29300E-02   -0.21745E-01 20768   0.325E+00    0.987E-01
DAV:   5    -0.701478695782E+03    0.34227E-02   -0.34813E-02 21008   0.175E+00    0.367E-01
DAV:   6    -0.701478696973E+03   -0.11904E-05   -0.37616E-03 22368   0.428E-01    0.247E-01
DAV:   7    -0.701478680547E+03    0.16425E-04   -0.11095E-03 20360   0.285E-01    0.186E-01
DAV:   8    -0.701478650068E+03    0.30480E-04   -0.84925E-04 20376   0.258E-01    0.698E-02
DAV:   9    -0.701478658031E+03   -0.79633E-05   -0.10441E-04 15448   0.975E-02    0.203E-02
DAV:  10    -0.701478660917E+03   -0.28861E-05   -0.10141E-05  7888   0.318E-02
   1 F= -.70147866E+03 E0= -.70146592E+03  d E =-.254906E-01

AuI, as DFT relaxed it:
P42/ncm (origin choice 1); a 4.282, b 4.282, c 14.088, α 90.0, β 90.0, γ 90.0
Au 4c 0.750 0.250 0.750
I 4e 0.000 0.500 0.598
Au has 2 I at 2.63 Å.

The relaxation of AuI on the coarser k-mesh, printed by the script:
step   energy/eV  volume/Å³  force/(eV/Å)  pressure/GPa  cycles
   1   -295.3525    266.469         0.165         -0.93      10
   2  -295.36241    261.173        0.1795        -0.723      17
   3  -295.37011    256.855        0.0117         0.108      12
   4  -295.37048    258.295        0.0043        -0.023      11

VASP's OSZICAR for AuI, on the final 6×6×2 k-mesh:
       N       E                     dE             d eps       ncg     rms          rms(c)
DAV:   1    -0.295391055266E+03   -0.29539E+03   -0.20380E+00  3660   0.144E+01    0.628E+00
DAV:   2    -0.295388199135E+03    0.28561E-02   -0.14981E-01  5048   0.421E+00    0.431E+00
DAV:   3    -0.295387847749E+03    0.35139E-03   -0.49111E-02  4480   0.167E+00    0.630E-01
DAV:   4    -0.295385474667E+03    0.23731E-02   -0.77212E-03  4824   0.106E+00    0.238E-01
DAV:   5    -0.295385469617E+03    0.50507E-05   -0.12510E-03  4568   0.235E-01    0.107E-01
DAV:   6    -0.295385488638E+03   -0.19022E-04   -0.84636E-05  4504   0.122E-01    0.501E-02
DAV:   7    -0.295385493048E+03   -0.44092E-05   -0.14191E-05  3168   0.315E-02    0.172E-02
DAV:   8    -0.295385493888E+03   -0.84061E-06   -0.48688E-06  2208   0.210E-02
   1 F= -.29538549E+03 E0= -.29538549E+03  d E =-.115477E-62

AuCl, as DFT relaxed it:
I41/amd (origin choice 1); a 6.728, b 6.728, c 8.603, α 90.0, β 90.0, γ 90.0
Au 8c 0.250 0.500 0.375
Cl 8e 0.000 0.000 0.691
Au has 2 Cl at 2.31 Å.

The relaxation of AuCl on the coarser k-mesh, printed by the script:
step   energy/eV  volume/Å³  force/(eV/Å)  pressure/GPa  cycles
   1  -223.06669    207.468        0.0081        -1.062       9
   2  -223.09241    203.345        0.0059        -0.712      13
   3  -223.11717     194.03        0.0166         0.077      11
   4  -223.11736    194.714         0.004         0.055      12

VASP's OSZICAR for AuCl, on the final 5×5×5 k-mesh:
       N       E                     dE             d eps       ncg     rms          rms(c)
DAV:   1    -0.223147315256E+03   -0.22315E+03   -0.23739E+00  3608   0.136E+01    0.708E+00
DAV:   2    -0.223122004869E+03    0.25310E-01   -0.15082E-01  4432   0.593E+00    0.520E+00
DAV:   3    -0.223126743811E+03   -0.47389E-02   -0.70839E-02  4264   0.259E+00    0.400E-01
DAV:   4    -0.223122301382E+03    0.44424E-02   -0.21450E-02  4216   0.241E+00    0.156E-01
DAV:   5    -0.223122508928E+03   -0.20755E-03   -0.27583E-03  3936   0.464E-01    0.854E-02
DAV:   6    -0.223122517976E+03   -0.90488E-05   -0.20578E-04  4568   0.178E-01    0.457E-02
DAV:   7    -0.223122526735E+03   -0.87582E-05   -0.21478E-05  3240   0.475E-02    0.163E-02
DAV:   8    -0.223122529127E+03   -0.23922E-05   -0.90108E-07  1872   0.174E-02
   1 F= -.22312253E+03 E0= -.22312253E+03  d E =-.192824E-87

AuI2, as DFT relaxed it:
P-1; a 7.405, b 7.446, c 8.010, α 70.3, β 86.2, γ 82.4
Au 2i 0.481 0.508 0.253
Au 2i 0.251 0.973 0.361
I 2i 0.175 0.751 0.181
I 2i 0.190 0.684 0.688
I 2i 0.297 0.214 0.530
I 2i 0.337 0.237 0.041
Au has 4 I at 2.64–2.95 Å.

The relaxation of AuI2 on the coarser k-mesh, printed by the script:
step   energy/eV  volume/Å³  force/(eV/Å)  pressure/GPa  cycles
   1  -392.65589    444.561        0.1384        -0.274      24
   2  -392.69137    435.715        0.1458        -0.157      12
   3  -392.75617    425.311         0.128         0.037      11
   4  -392.80158    420.384        0.1369        -0.012      11
   5  -392.82605    414.363        0.1629         0.113      11
   6  -392.83955    411.568        0.1283         0.087      12
   7  -392.84573    412.653        0.0499         0.057      11
   8  -392.85017      412.8        0.0272        -0.036      11
   9  -392.85147    410.994        0.0276         0.059      11
  10  -392.85223    411.896        0.0159         0.032      12

VASP's OSZICAR for AuI2, on the final 4×3×3 k-mesh:
       N       E                     dE             d eps       ncg     rms          rms(c)
DAV:   1    -0.392914585193E+03   -0.39291E+03   -0.38635E+00  4576   0.988E+00    0.390E+00
DAV:   2    -0.392834617316E+03    0.79968E-01   -0.48333E-01  5376   0.107E+01    0.541E+00
DAV:   3    -0.392840537547E+03   -0.59202E-02   -0.73740E-02  5184   0.155E+00    0.527E+00
DAV:   4    -0.392893653124E+03   -0.53116E-01   -0.13425E-01  5736   0.642E+00    0.370E+00
DAV:   5    -0.392875974445E+03    0.17679E-01   -0.39317E-02  5176   0.168E+00    0.295E+00
DAV:   6    -0.392876346186E+03   -0.37174E-03   -0.24026E-03  5736   0.507E-01    0.248E+00
DAV:   7    -0.392858905701E+03    0.17440E-01   -0.93602E-03  5832   0.163E+00    0.186E+00
DAV:   8    -0.392843718153E+03    0.15188E-01   -0.34031E-02  6240   0.240E+00    0.968E-01
DAV:   9    -0.392847783371E+03   -0.40652E-02   -0.48702E-03  5056   0.850E-01    0.122E+00
DAV:  10    -0.392848173042E+03   -0.38967E-03   -0.78988E-04  5144   0.175E-01    0.125E+00
DAV:  11    -0.392847812724E+03    0.36032E-03   -0.23290E-05  3616   0.726E-02    0.124E+00
DAV:  12    -0.392846929029E+03    0.88370E-03   -0.15637E-04  5608   0.161E-01    0.113E+00
DAV:  13    -0.392841146249E+03    0.57828E-02   -0.11683E-02  5768   0.176E+00    0.520E-01
DAV:  14    -0.392841418199E+03   -0.27195E-03   -0.35030E-03  4776   0.362E-01    0.289E-01
DAV:  15    -0.392841526433E+03   -0.10823E-03   -0.11848E-04  5472   0.928E-02    0.306E-01
DAV:  16    -0.392841292266E+03    0.23417E-03   -0.17371E-04  5240   0.230E-01    0.224E-01
DAV:  17    -0.392841157584E+03    0.13468E-03   -0.52530E-04  6256   0.282E-01    0.895E-02
DAV:  18    -0.392841152337E+03    0.52467E-05   -0.10116E-04  5320   0.115E-01    0.219E-02
DAV:  19    -0.392841153050E+03   -0.71255E-06   -0.59660E-06  2288   0.398E-02
   1 F= -.39284115E+03 E0= -.39284115E+03  d E =-.483542E-14

Au2I3Cl, as DFT relaxed it:
P-1; a 4.429, b 6.945, c 12.984, α 96.8, β 91.6, γ 98.4
Au 2i 0.239 0.629 0.626
Au 2i 0.769 0.852 0.884
I 2i 0.089 0.264 0.534
I 2i 0.126 0.770 0.053
I 2i 0.565 0.504 0.779
Cl 2i 0.363 0.953 0.706
Au has 3 or 4 I/Cl at 2.34–2.83 Å.

The relaxation of Au2I3Cl on the coarser k-mesh, printed by the script:
step   energy/eV  volume/Å³  force/(eV/Å)  pressure/GPa  cycles
   1  -356.25003    420.474        0.2252        -0.226      21
   2  -356.29953    412.093         0.219        -0.091      17
   3  -356.37962    403.398        0.1759        -0.434      19
   4   -356.4325    394.271        0.1458         0.046      14
   5  -356.46379    391.096        0.1149         0.017      13
   6  -356.48483    388.354        0.0988         0.026      13
   7  -356.49983    386.166        0.1264          0.08      12
   8  -356.51903    384.437        0.1509         0.208      13
   9   -356.5233    384.687        0.1731         0.493      11
  10  -356.54742    387.283        0.0826         0.295      12
  11  -356.55955    390.897         0.079         0.218      12
  12  -356.56832    394.236        0.0837         0.121      13
  13  -356.57639    397.036        0.0535        -0.014      11
  14  -356.58243    400.153        0.0676         -0.14      11
  15  -356.58745      397.5        0.0348         -0.16      11
  16  -356.59017    394.929        0.0228        -0.044      12
  17  -356.59115    393.781        0.0196         0.016      12
  18  -356.59034    393.781        0.0991         0.033      16
  19  -356.58719    385.952        0.0872         0.286      12
  20  -356.59602    393.881        0.0577        -0.072      15
  21  -356.59942    390.655         0.021         0.029      11
  22  -356.59979    391.175        0.0104         0.056      11
  23  -356.59964    392.635        0.0244        -0.025      11
  24  -356.60029    391.845        0.0068         0.014      13

VASP's OSZICAR for Au2I3Cl, on the final 8×5×3 k-mesh:
       N       E                     dE             d eps       ncg     rms          rms(c)
DAV:   1    -0.356731279599E+03   -0.35673E+03   -0.42665E+00 16234   0.145E+01    0.637E+00
DAV:   2    -0.356643794704E+03    0.87485E-01   -0.17697E+00 16716   0.147E+01    0.645E+00
DAV:   3    -0.356603090536E+03    0.40704E-01   -0.32915E-01 16513   0.642E+00    0.444E+00
DAV:   4    -0.356608820529E+03   -0.57300E-02   -0.62381E-02 19060   0.185E+00    0.158E+00
DAV:   5    -0.356609483349E+03   -0.66282E-03   -0.12736E-02 17340   0.164E+00    0.747E-01
DAV:   6    -0.356608462599E+03    0.10207E-02   -0.88262E-03 16988   0.932E-01    0.153E-01
DAV:   7    -0.356608573275E+03   -0.11068E-03   -0.62175E-04 17572   0.252E-01    0.132E-01
DAV:   8    -0.356608581008E+03   -0.77329E-05   -0.11295E-04 18852   0.135E-01    0.565E-02
DAV:   9    -0.356608580619E+03    0.38920E-06   -0.12866E-05  7308   0.453E-02
   1 F= -.35660858E+03 E0= -.35660033E+03  d E =-.164968E-01

Au4ICl3, as DFT relaxed it:
Cmm2; a 5.955, b 6.063, c 11.643, α 90.0, β 90.0, γ 90.0
Au 4e 0.500 0.751 0.235
Au 4d 0.251 0.000 0.770
I 2a 0.000 0.000 0.588
Cl 2a 0.000 0.000 0.084
Cl 2b 0.500 0.000 0.389
Cl 2b 0.500 0.000 0.929
Au has 2 I/Cl at 2.33–2.59 Å.

The relaxation of Au4ICl3 on the coarser k-mesh, printed by the script:
step   energy/eV  volume/Å³  force/(eV/Å)  pressure/GPa  cycles
   1  -241.05535    226.192        0.1794        -1.063      11
   2  -241.08028    221.698        0.1733        -0.839      13
   3  -241.11462    212.362        0.0455        -0.131      13
   4  -241.11592    209.531        0.0262         0.134      10
   5  -241.11644    210.184        0.0082         0.056      11

VASP's OSZICAR for Au4ICl3, on the final 6×6×2 k-mesh:
       N       E                     dE             d eps       ncg     rms          rms(c)
DAV:   1    -0.241136922139E+03   -0.24114E+03   -0.22885E+00  5000   0.145E+01    0.670E+00
DAV:   2    -0.241121641414E+03    0.15281E-01   -0.17754E-01  5872   0.650E+00    0.513E+00
DAV:   3    -0.241125309776E+03   -0.36684E-02   -0.80849E-02  5928   0.292E+00    0.893E-01
DAV:   4    -0.241120118233E+03    0.51915E-02   -0.20339E-02  6056   0.209E+00    0.174E-01
DAV:   5    -0.241120361975E+03   -0.24374E-03   -0.34775E-03  6040   0.369E-01    0.108E-01
DAV:   6    -0.241120369219E+03   -0.72442E-05   -0.33843E-04  5776   0.334E-01    0.697E-02
DAV:   7    -0.241120352368E+03    0.16851E-04   -0.71594E-05  5544   0.941E-02    0.218E-02
DAV:   8    -0.241120349536E+03    0.28326E-05   -0.28860E-05  5240   0.555E-02    0.158E-02
DAV:   9    -0.241120349192E+03    0.34355E-06   -0.18685E-06  2544   0.177E-02
   1 F= -.24112035E+03 E0= -.24112035E+03  d E =-.165969E-15

AuICl2, as DFT relaxed it:
Pnma; a 7.391, b 8.632, c 7.521, α 90.0, β 90.0, γ 90.0
Au 4b 0.500 0.000 0.000
I 4c 0.308 0.750 0.093
Cl 8d 0.057 0.046 0.205
Au has 4 I/Cl at 2.29–2.68 Å.

The relaxation of AuICl2 on the coarser k-mesh, printed by the script:
step   energy/eV  volume/Å³  force/(eV/Å)  pressure/GPa  cycles
   1  -345.65578    536.118        0.0839        -0.684      19
   2  -345.71006     525.42        0.0866        -0.516      11
   3  -345.77031    517.002         0.079        -0.449      11
   4  -345.81638    509.769        0.0755        -0.404      11
   5  -345.85879    502.863        0.0704        -0.385      11
   6  -345.89646    495.646        0.0594        -0.334      10
   7  -345.92663     487.32        0.0439        -0.246      11
   8  -345.93756    478.121        0.0232         0.044      12
   9  -345.93858    480.557        0.0095        -0.006      11
  10  -345.93866    479.805        0.0083          0.07      11

VASP's OSZICAR for AuICl2, on the final 3×3×3 k-mesh:
       N       E                     dE             d eps       ncg     rms          rms(c)
DAV:   1    -0.346069488205E+03   -0.34607E+03   -0.48675E+00  2368   0.998E+00    0.465E+00
DAV:   2    -0.345991642357E+03    0.77846E-01   -0.45517E-01  2816   0.106E+01    0.683E+00
DAV:   3    -0.345998296000E+03   -0.66536E-02   -0.79474E-02  2696   0.153E+00    0.701E+00
DAV:   4    -0.346000225734E+03   -0.19297E-02   -0.61802E-03  3136   0.119E+00    0.737E+00
DAV:   5    -0.346018215013E+03   -0.17989E-01   -0.83453E-02  2928   0.450E+00    0.233E+00
DAV:   6    -0.346035546672E+03   -0.17332E-01   -0.59796E-02  3184   0.146E+00    0.238E+00
DAV:   7    -0.346028959363E+03    0.65873E-02   -0.15566E-03  2744   0.514E-01    0.226E+00
DAV:   8    -0.346025066162E+03    0.38932E-02   -0.11679E-03  3184   0.302E-01    0.205E+00
DAV:   9    -0.346006349758E+03    0.18716E-01   -0.14893E-02  2968   0.197E+00    0.110E+00
DAV:  10    -0.346002283126E+03    0.40666E-02   -0.14209E-02  3176   0.102E+00    0.695E-01
DAV:  11    -0.346002670593E+03   -0.38747E-03   -0.36262E-04  2672   0.168E-01    0.708E-01
DAV:  12    -0.346002393773E+03    0.27682E-03   -0.27602E-05  2112   0.955E-02    0.692E-01
DAV:  13    -0.346001081256E+03    0.13125E-02   -0.11869E-03  2920   0.492E-01    0.482E-01
DAV:  14    -0.346000674133E+03    0.40712E-03   -0.99762E-04  3160   0.300E-01    0.337E-01
DAV:  15    -0.346000404306E+03    0.26983E-03   -0.55695E-04  3000   0.375E-01    0.170E-01
DAV:  16    -0.346000423062E+03   -0.18755E-04   -0.22407E-04  2504   0.763E-02    0.953E-02
DAV:  17    -0.346000426651E+03   -0.35895E-05   -0.30856E-05  1992   0.933E-02
   1 F= -.34600043E+03 E0= -.34600043E+03  d E =-.859714E-94

AuCl2, as DFT relaxed it:
P-1; a 6.661, b 6.725, c 7.013, α 71.6, β 86.8, γ 84.9
Au 2i 0.484 0.266 0.531
Au 2i 0.764 0.368 0.915
Cl 2i 0.780 0.154 0.705
Cl 2i 0.818 0.663 0.630
Cl 2i 0.741 0.578 0.118
Cl 2i 0.708 0.080 0.188
Au has 2 or 4 Cl at 2.30–2.37 Å.

The relaxation of AuCl2 on the coarser k-mesh, printed by the script:
step   energy/eV  volume/Å³  force/(eV/Å)  pressure/GPa  cycles
   1  -248.44493    322.713        0.0903        -0.967       9
   2  -248.48225    316.292        0.0903        -0.839      11
   3    -248.535    304.078         0.081        -0.435      16
   4  -248.54821    293.272        0.0305         0.289      13
   5  -248.55198    296.834        0.0132         0.028      11

VASP's OSZICAR for AuCl2, on the final 4×4×4 k-mesh:
       N       E                     dE             d eps       ncg     rms          rms(c)
DAV:   1    -0.248591398280E+03   -0.24859E+03   -0.33794E+00  9837   0.146E+01    0.733E+00
DAV:   2    -0.248541446647E+03    0.49952E-01   -0.33706E-01  9400   0.128E+01    0.578E+00
DAV:   3    -0.248549609484E+03   -0.81628E-02   -0.91169E-02 10461   0.219E+00    0.437E+00
DAV:   4    -0.248555706094E+03   -0.60966E-02   -0.48976E-02 10808   0.400E+00    0.167E+00
DAV:   5    -0.248550038040E+03    0.56681E-02   -0.18466E-02 10088   0.281E+00    0.371E-01
DAV:   6    -0.248550458235E+03   -0.42020E-03   -0.53674E-03 10400   0.379E-01    0.626E-02
DAV:   7    -0.248550424577E+03    0.33658E-04   -0.29412E-04 11256   0.252E-01    0.646E-02
DAV:   8    -0.248550436978E+03   -0.12400E-04   -0.85651E-05  8744   0.568E-02    0.218E-02
DAV:   9    -0.248550436951E+03    0.26750E-07   -0.27266E-06  4176   0.325E-02
   1 F= -.24855044E+03 E0= -.24855044E+03  d E =-.321271E-59

Au4I3Cl, as DFT relaxed it:
Imma; a 5.906, b 6.181, c 26.860, α 90.0, β 90.0, γ 90.0
Au 8h 0.500 0.486 0.752
Au 8i 0.748 0.250 0.502
I 4e 0.000 0.750 0.822
I 4e 0.500 0.250 0.583
I 4e 0.500 0.750 0.921
Cl 4e 0.500 0.250 0.823
Au has 2 I/Cl at 2.39–2.63 Å.

The relaxation of Au4I3Cl on the coarser k-mesh, printed by the script:
step   energy/eV  volume/Å³  force/(eV/Å)  pressure/GPa  cycles
   1  -554.53881    474.928        0.3276          1.34       9
   2  -554.55375    484.474        0.3277         0.975      14
   3  -554.59895    486.994         0.042         0.231      10
   4  -554.60115    490.283        0.0111        -0.035      11

VASP's OSZICAR for Au4I3Cl, on the final 4×4×2 k-mesh:
       N       E                     dE             d eps       ncg     rms          rms(c)
DAV:   1    -0.554644274055E+03   -0.55464E+03   -0.48259E+00  4864   0.178E+01    0.109E+01
DAV:   2    -0.554630396237E+03    0.13878E-01   -0.29355E-01  6464   0.470E+00    0.726E+00
DAV:   3    -0.554628990034E+03    0.14062E-02   -0.10279E-01  5832   0.192E+00    0.883E-01
DAV:   4    -0.554625415600E+03    0.35744E-02   -0.19494E-02  6464   0.124E+00    0.254E-01
DAV:   5    -0.554625501335E+03   -0.85735E-04   -0.23604E-03  5920   0.271E-01    0.167E-01
DAV:   6    -0.554625525400E+03   -0.24066E-04   -0.26322E-04  6112   0.163E-01    0.839E-02
DAV:   7    -0.554625527148E+03   -0.17478E-05   -0.97239E-05  5040   0.535E-02    0.348E-02
DAV:   8    -0.554625527575E+03   -0.42680E-06   -0.89324E-06  2672   0.360E-02
   1 F= -.55462553E+03 E0= -.55462553E+03  d E =-.104285E-13

Au8I7Cl, as DFT relaxed it:
Pma2; a 5.958, b 27.577, c 6.090, α 90.0, β 90.0, γ 90.0
Au 4d 0.498 0.744 0.502
Au 2c 0.750 0.502 0.763
Au 4d 0.499 0.743 0.002
Au 2c 0.750 0.502 0.238
Au 2c 0.250 0.000 0.251
Au 2c 0.250 0.000 0.751
I 2c 0.250 0.664 0.001
I 2c 0.250 0.922 0.001
I 2c 0.250 0.571 0.501
I 2c 0.250 0.823 0.502
I 2c 0.750 0.821 0.002
I 2c 0.750 0.666 0.502
I 2c 0.750 0.923 0.501
Cl 2c 0.750 0.571 0.001
Au has 2 I/Cl at 2.39–2.63 Å.

The relaxation of Au8I7Cl on the coarser k-mesh, printed by the script:
step    energy/eV  volume/Å³  force/(eV/Å)  pressure/GPa  cycles
   1    -1144.457    975.355        0.3897         1.924       9
   2  -1144.53624    994.977        0.3928         1.511      13
   3  -1144.66992   1017.548         0.021         0.092      15
   4  -1144.67448   1020.477        0.0103         0.005      11
   5  -1145.34612   1020.477        0.0975        -0.549       9
   6  -1145.36118   1000.182        0.1072        -0.181      20
   7  -1145.38616   1002.587        0.0404        -0.084      11
   8  -1145.38757   1000.651        0.0125         0.056      11

VASP's OSZICAR for Au8I7Cl, on the final 4×4×1 k-mesh:
       N       E                     dE             d eps       ncg     rms          rms(c)
DAV:   1    -0.114543009668E+04   -0.11454E+04   -0.93208E+00  7080   0.190E+01    0.156E+01
DAV:   2    -0.114540103607E+04    0.29061E-01   -0.47717E-01  9328   0.421E+00    0.100E+01
DAV:   3    -0.114539037415E+04    0.10662E-01   -0.15335E-01  8144   0.146E+00    0.808E-01
DAV:   4    -0.114538754263E+04    0.28315E-02   -0.23928E-02  8640   0.968E-01    0.357E-01
DAV:   5    -0.114538749926E+04    0.43373E-04   -0.21101E-03  8088   0.218E-01    0.289E-01
DAV:   6    -0.114538748097E+04    0.18293E-04   -0.41758E-04  8400   0.153E-01    0.148E-01
DAV:   7    -0.114538747651E+04    0.44629E-05   -0.19954E-04  6872   0.643E-02    0.499E-02
DAV:   8    -0.114538748114E+04   -0.46348E-05   -0.24363E-05  3912   0.349E-02
   1 F= -.11453875E+04 E0= -.11453875E+04  d E =-.160552E-14
